# Searches of neighbouring compositions: Rb3SrCaCdCl9

DFT here is VASP in r²SCAN+rVV10. “The potential” is a learned interatomic potential.

Rb8CaCdCl12, as DFT relaxed it:
R32; a 12.393, b 12.393, c 31.149, α 90.0, β 90.0, γ 120.0
Rb 6c 0.667 0.333 0.082
Rb 3b 0.333 0.667 0.167
Rb 18f 0.626 0.628 0.250
Rb 9d 0.000 0.625 0.000
Rb 3a 0.000 0.000 0.000
Rb 9e 0.333 0.295 0.167
Ca 6c 0.000 0.000 0.125
Cd 6c 0.333 0.667 0.292
Cl 18f 0.479 0.173 0.007
Cl 18f 0.697 0.171 0.259
Cl 18f 0.520 0.827 0.242
Cl 18f 0.808 0.837 0.176
Rb has 6 or 8 Cl at 3.19–3.49 Å; Ca has 6 Cl at 2.72–2.73 Å; Cd has 6 Cl at 2.66 Å.

The relaxation of Rb8CaCdCl12 on the coarser k-mesh, printed by the script:
step   energy/eV  volume/Å³  force/(eV/Å)  pressure/GPa  cycles
   1   -553.8188   1365.344        0.0973         0.374      19
   2  -553.82373   1392.831        0.0953        -0.005      17
   3  -553.84035   1381.075        0.0013          0.04       5

VASP's OSZICAR for Rb8CaCdCl12, on the final 3×3×3 k-mesh:
       N       E                     dE             d eps       ncg     rms          rms(c)
DAV:   1    -0.553921605492E+03   -0.55392E+03   -0.10705E+01  2960   0.931E+00    0.792E+00
DAV:   2    -0.553889551590E+03    0.32054E-01   -0.17506E+00  4768   0.408E+00    0.153E+01
DAV:   3    -0.553888427890E+03    0.11237E-02   -0.22931E-01  5240   0.133E+00    0.108E+01
DAV:   4    -0.553910019528E+03   -0.21592E-01   -0.34409E-02  4840   0.504E-01    0.125E+01
DAV:   5    -0.553839745399E+03    0.70274E-01   -0.15866E-01  3664   0.119E+00    0.441E+00
DAV:   6    -0.553845697564E+03   -0.59522E-02   -0.10598E-01  4216   0.663E-01    0.551E+00
DAV:   7    -0.553845786868E+03   -0.89304E-04   -0.80180E-03  5232   0.277E-01    0.653E+00
DAV:   8    -0.553846137468E+03   -0.35060E-03   -0.11490E-03  4856   0.951E-02    0.693E+00
DAV:   9    -0.553843786274E+03    0.23512E-02   -0.41720E-03  3496   0.162E-01    0.507E+00
DAV:  10    -0.553843365670E+03    0.42060E-03   -0.64979E-03  4088   0.184E-01    0.331E+00
DAV:  11    -0.553842067754E+03    0.12979E-02   -0.18323E-03  3928   0.125E-01    0.303E+00
DAV:  12    -0.553841065809E+03    0.10019E-02   -0.11476E-03  4224   0.127E-01    0.228E+00
DAV:  13    -0.553840833939E+03    0.23187E-03   -0.14106E-03  4264   0.817E-02    0.177E+00
DAV:  14    -0.553840727902E+03    0.10604E-03   -0.17605E-04  4312   0.411E-02    0.151E+00
DAV:  15    -0.553840533319E+03    0.19458E-03   -0.20782E-04  3768   0.564E-02    0.988E-01
DAV:  16    -0.553840505888E+03    0.27431E-04   -0.10894E-03  3984   0.841E-02    0.599E-01
DAV:  17    -0.553840537447E+03   -0.31559E-04   -0.51559E-04  3472   0.490E-02    0.526E-01
DAV:  18    -0.553840513212E+03    0.24234E-04   -0.18649E-05  2224   0.186E-02    0.423E-01
DAV:  19    -0.553840495342E+03    0.17870E-04   -0.11807E-04  3336   0.256E-02    0.226E-01
DAV:  20    -0.553840493277E+03    0.20657E-05   -0.16319E-05  1896   0.185E-02
   1 F= -.55384049E+03 E0= -.55384049E+03  d E =-.100817E-12

RbSrCaCl5, as DFT relaxed it:
P21/c; a 8.716, b 7.813, c 12.356, α 90.0, β 90.3, γ 90.0
Rb 4e 0.494 0.556 0.168
Sr 4e 0.001 0.963 0.676
Ca 4e 0.250 0.061 0.005
Cl 4e 0.773 0.823 0.210
Cl 4e 0.220 0.847 0.184
Cl 4e 0.467 0.828 0.925
Cl 4e 0.219 0.053 0.504
Cl 4e 0.963 0.336 0.592
Rb has 9 Cl at 3.23–3.69 Å; Sr has 8 Cl at 2.93–3.11 Å; Ca has 7 Cl at 2.75–3.02 Å.

The relaxation of RbSrCaCl5 on the coarser k-mesh, printed by the script:
step   energy/eV  volume/Å³  force/(eV/Å)  pressure/GPa  cycles
   1   -390.9257    837.717        0.0461          0.33      13
   2   -390.9082     854.58        0.0459        -0.281      15
   3  -390.93631    841.414        0.0043          0.06      31

VASP's OSZICAR for RbSrCaCl5, on the final 3×3×2 k-mesh:
       N       E                     dE             d eps       ncg     rms          rms(c)
DAV:   1    -0.390904049338E+03   -0.39090E+03   -0.60123E+00  3008   0.923E+00    0.104E+01
DAV:   2    -0.390968619198E+03   -0.64570E-01   -0.93481E-01  4448   0.333E+00    0.147E+01
DAV:   3    -0.390966351109E+03    0.22681E-02   -0.62493E-02  5240   0.780E-01    0.107E+01
DAV:   4    -0.390946046201E+03    0.20305E-01   -0.19273E-01  3586   0.163E+00    0.810E+00
DAV:   5    -0.390950641834E+03   -0.45956E-02   -0.81536E-02  4104   0.901E-01    0.587E+00
DAV:   6    -0.390948937244E+03    0.17046E-02   -0.11308E-02  4936   0.265E-01    0.359E+00
DAV:   7    -0.390948621222E+03    0.31602E-03   -0.30743E-03  4568   0.170E-01    0.181E+00
DAV:   8    -0.390948570726E+03    0.50496E-04   -0.44617E-04  3820   0.653E-02    0.104E+00
DAV:   9    -0.390948515868E+03    0.54858E-04   -0.18990E-04  3752   0.453E-02    0.685E-01
DAV:  10    -0.390948498423E+03    0.17445E-04   -0.21819E-04  3896   0.439E-02    0.462E-01
DAV:  11    -0.390948491497E+03    0.69257E-05   -0.41157E-05  2912   0.235E-02
   1 F= -.39094849E+03 E0= -.39094849E+03  d E =-.476859E-18

Rb2CaCdCl6, as DFT relaxed it:
P21/m; a 8.907, b 4.089, c 15.039, α 90.0, β 91.2, γ 90.0
Rb 2e 0.422 0.250 0.330
Rb 2e 0.921 0.250 0.180
Ca 2e 0.669 0.250 0.941
Cd 2e 0.167 0.250 0.556
Cl 2e 0.023 0.250 0.401
Cl 2e 0.671 0.250 0.504
Cl 2e 0.836 0.750 0.008
Cl 2e 0.205 0.750 0.215
Cl 2e 0.708 0.750 0.293
Cl 2e 0.527 0.250 0.104
Rb has 9 Cl at 3.28–3.73 Å; Ca has 6 Cl at 2.63–2.79 Å; Cd has 6 Cl at 2.51–2.74 Å.

The relaxation of Rb2CaCdCl6 on the coarser k-mesh, printed by the script:
step   energy/eV  volume/Å³  force/(eV/Å)  pressure/GPa  cycles
   1  -239.52311    544.418        0.1341         0.447      27
   2   -239.5183    555.375        0.1291        -0.011      16
   3  -239.53539     547.62        0.0081         0.075      25

VASP's OSZICAR for Rb2CaCdCl6, on the final 6×3×2 k-mesh:
       N       E                     dE             d eps       ncg     rms          rms(c)
DAV:   1    -0.239660801970E+03   -0.23966E+03   -0.61504E+00  4352   0.121E+01    0.685E+00
DAV:   2    -0.239629386311E+03    0.31416E-01   -0.16143E+00  5096   0.562E+00    0.325E+00
DAV:   3    -0.239564547643E+03    0.64839E-01   -0.26087E-01  6176   0.228E+00    0.758E+00
DAV:   4    -0.239574861321E+03   -0.10314E-01   -0.73447E-02  5336   0.100E+00    0.865E+00
DAV:   5    -0.239572420338E+03    0.24410E-02   -0.26076E-02  5840   0.691E-01    0.942E+00
DAV:   6    -0.239617762724E+03   -0.45342E-01   -0.30198E-01  4384   0.236E+00    0.939E+00
DAV:   7    -0.239576446320E+03    0.41316E-01   -0.15179E-01  4808   0.155E+00    0.851E+00
DAV:   8    -0.239579237151E+03   -0.27908E-02   -0.14596E-02  5360   0.381E-01    0.882E+00
DAV:   9    -0.239579964882E+03   -0.72773E-03   -0.19773E-03  6504   0.174E-01    0.905E+00
DAV:  10    -0.239577459684E+03    0.25052E-02   -0.36441E-04  5440   0.689E-02    0.908E+00
DAV:  11    -0.239560312728E+03    0.17147E-01   -0.11060E-02  4336   0.294E-01    0.872E+00
DAV:  12    -0.239545630368E+03    0.14682E-01   -0.36860E-02  5080   0.484E-01    0.803E+00
DAV:  13    -0.239546074644E+03   -0.44428E-03   -0.44859E-03  5048   0.261E-01    0.760E+00
DAV:  14    -0.239541693601E+03    0.43810E-02   -0.49363E-03  4800   0.223E-01    0.656E+00
DAV:  15    -0.239543851122E+03   -0.21575E-02   -0.74231E-03  4344   0.299E-01    0.565E+00
DAV:  16    -0.239542970365E+03    0.88076E-03   -0.34566E-03  5144   0.178E-01    0.493E+00
DAV:  17    -0.239541716192E+03    0.12542E-02   -0.95905E-04  5216   0.117E-01    0.430E+00
DAV:  18    -0.239541184087E+03    0.53210E-03   -0.59352E-04  5312   0.715E-02    0.380E+00
DAV:  19    -0.239540838592E+03    0.34550E-03   -0.65514E-04  4760   0.140E-01    0.199E+00
DAV:  20    -0.239540508909E+03    0.32968E-03   -0.19003E-03  5080   0.114E-01    0.866E-01
DAV:  21    -0.239540377002E+03    0.13191E-03   -0.32053E-04  5352   0.660E-02    0.623E-01
DAV:  22    -0.239540639981E+03   -0.26298E-03   -0.96946E-05  4848   0.379E-02    0.432E-01
DAV:  23    -0.239540008297E+03    0.63168E-03   -0.36677E-04  4496   0.652E-02    0.380E-01
DAV:  24    -0.239539540640E+03    0.46766E-03   -0.83555E-04  4200   0.722E-02    0.190E-01
DAV:  25    -0.239539498527E+03    0.42113E-04   -0.17951E-04  4872   0.392E-02    0.117E-01
DAV:  26    -0.239539424433E+03    0.74094E-04   -0.96612E-05  4536   0.301E-02    0.717E-02
DAV:  27    -0.239539410971E+03    0.13462E-04   -0.37977E-05  4536   0.210E-02    0.526E-02
DAV:  28    -0.239539404816E+03    0.61549E-05   -0.31278E-06  2568   0.119E-02    0.700E-02
DAV:  29    -0.239539389150E+03    0.15666E-04   -0.42151E-05  4312   0.186E-02    0.265E-02
DAV:  30    -0.239539388183E+03    0.96710E-06   -0.73311E-06  2672   0.154E-02
   1 F= -.23953939E+03 E0= -.23953939E+03  d E =-.253581E-31

RbSrCl3, as DFT relaxed it:
Pnma; a 7.855, b 4.476, c 17.113, α 90.0, β 90.0, γ 90.0
Rb 4c 0.363 0.250 0.200
Sr 4c 0.235 0.250 0.956
Cl 4c 0.489 0.250 0.409
Cl 4c 0.633 0.250 0.951
Cl 4c 0.834 0.250 0.703
Rb has 8 Cl at 3.18–3.70 Å; Sr has 7 Cl at 2.84–3.12 Å.

The relaxation of RbSrCl3 on the coarser k-mesh, printed by the script:
step   energy/eV  volume/Å³  force/(eV/Å)  pressure/GPa  cycles
   1  -263.75048    598.242        0.0586         0.355      10
   2  -263.74466    610.275        0.0545        -0.095      13
   3  -263.75925    601.704        0.0039         0.062      12

VASP's OSZICAR for RbSrCl3, on the final 5×3×2 k-mesh:
       N       E                     dE             d eps       ncg     rms          rms(c)
DAV:   1    -0.263759658890E+03   -0.26376E+03   -0.40578E+00  2856   0.806E+00    0.279E+01
DAV:   2    -0.263755993166E+03    0.36657E-02   -0.20175E-01  4064   0.129E+00    0.118E+01
DAV:   3    -0.263757885398E+03   -0.18922E-02   -0.11854E-02  3980   0.338E-01    0.733E+00
DAV:   4    -0.263759651155E+03   -0.17658E-02   -0.96881E-03  3328   0.352E-01    0.209E+00
DAV:   5    -0.263759598925E+03    0.52230E-04   -0.21335E-03  3644   0.132E-01    0.102E+00
DAV:   6    -0.263759600812E+03   -0.18865E-05   -0.99022E-05  3912   0.293E-02    0.457E-01
DAV:   7    -0.263759602674E+03   -0.18622E-05   -0.32466E-05  2440   0.157E-02
   1 F= -.26375960E+03 E0= -.26375960E+03  d E =-.148909E-25

Rb2SrCl4, as DFT relaxed it:
Pbam; a 8.048, b 12.850, c 4.524, α 90.0, β 90.0, γ 90.0
Rb 4h 0.925 0.819 0.500
Sr 2c 0.000 0.500 0.000
Cl 4g 0.641 0.798 0.000
Cl 4h 0.781 0.551 0.500
Rb has 7 Cl at 3.22–3.63 Å; Sr has 6 Cl at 2.84–2.94 Å.

The relaxation of Rb2SrCl4 on the coarser k-mesh, printed by the script:
step   energy/eV  volume/Å³  force/(eV/Å)  pressure/GPa  cycles
   1    -184.009    486.439        0.0168        -0.501       9
   2  -184.03543     476.77        0.0215        -0.163      12
   3  -184.04941     470.41        0.0425         0.035      12
   4   -184.0527    465.459        0.0269         0.122      12
   5   -184.0546    467.853         0.002         0.046      13

VASP's OSZICAR for Rb2SrCl4, on the final 5×3×2 k-mesh:
       N       E                     dE             d eps       ncg     rms          rms(c)
DAV:   1    -0.184077263424E+03   -0.18408E+03   -0.31309E+00  2096   0.796E+00    0.250E+01
DAV:   2    -0.184053103270E+03    0.24160E-01   -0.23375E-01  2904   0.161E+00    0.116E+01
DAV:   3    -0.184053169364E+03   -0.66095E-04   -0.20532E-02  2540   0.460E-01    0.765E+00
DAV:   4    -0.184054958973E+03   -0.17896E-02   -0.11691E-02  2240   0.444E-01    0.116E+00
DAV:   5    -0.184055050081E+03   -0.91108E-04   -0.19338E-03  2192   0.164E-01    0.328E-01
DAV:   6    -0.184055042429E+03    0.76525E-05   -0.27151E-04  2912   0.544E-02    0.185E-01
DAV:   7    -0.184055042441E+03   -0.11931E-07   -0.21337E-05  2080   0.167E-02
   1 F= -.18405504E+03 E0= -.18405504E+03  d E =-.313822E-34

Rb4CaCl6, as DFT relaxed it:
R-3c; a 12.441, b 12.441, c 15.632, α 90.0, β 90.0, γ 120.0
Rb 18e 0.000 0.372 0.250
Rb 6a 0.333 0.667 0.417
Ca 6b 0.333 0.667 0.167
Cl 36f 0.972 0.163 0.101
Rb has 6 or 8 Cl at 3.21–3.49 Å; Ca has 6 Cl at 2.73 Å.

The relaxation of Rb4CaCl6 on the coarser k-mesh, printed by the script:
step   energy/eV  volume/Å³  force/(eV/Å)  pressure/GPa  cycles
   1  -272.79381    729.309        0.0275        -0.657      21
   2  -272.84119    714.819         0.025        -0.342      14
   3  -272.86159     698.48        0.0063         0.086      15

VASP's OSZICAR for Rb4CaCl6, on the final 3×3×3 k-mesh:
       N       E                     dE             d eps       ncg     rms          rms(c)
DAV:   1    -0.272871047645E+03   -0.27287E+03   -0.46310E+00  1504   0.814E+00    0.151E+01
DAV:   2    -0.272861984675E+03    0.90630E-02   -0.46878E-01  2648   0.346E+00    0.395E+00
DAV:   3    -0.272859332590E+03    0.26521E-02   -0.88202E-02  2320   0.916E-01    0.612E+00
DAV:   4    -0.272864201696E+03   -0.48691E-02   -0.19427E-02  2432   0.481E-01    0.278E+00
DAV:   5    -0.272862820483E+03    0.13812E-02   -0.11093E-02  1888   0.329E-01    0.387E+00
DAV:   6    -0.272862434250E+03    0.38623E-03   -0.52679E-03  2424   0.224E-01    0.400E-01
DAV:   7    -0.272862503772E+03   -0.69522E-04   -0.71396E-04  2528   0.798E-02    0.982E-01
DAV:   8    -0.272862486908E+03    0.16863E-04   -0.12383E-04  2104   0.399E-02    0.338E-01
DAV:   9    -0.272862493390E+03   -0.64821E-05   -0.40033E-05  1468   0.181E-02
   1 F= -.27286249E+03 E0= -.27286249E+03  d E =-.502074E-34

SrCl2, as DFT relaxed it:
Fm-3m; a 6.952, b 6.952, c 6.952, α 90.0, β 90.0, γ 90.0
Sr 4a 0.000 0.000 0.000
Cl 8c 0.250 0.250 0.750
Sr has 8 Cl at 3.01 Å.

The relaxation of SrCl2 on the coarser k-mesh, printed by the script:
step  energy/eV  volume/Å³  force/(eV/Å)  pressure/GPa  cycles
   1  -39.74588     85.289             0        -0.532       8
   2  -39.74805     83.595             0          0.25      11
   3  -39.74831     83.998             0         0.042      10

VASP's OSZICAR for SrCl2, on the final 6×6×6 k-mesh:
       N       E                     dE             d eps       ncg     rms          rms(c)
DAV:   1    -0.397494506086E+02   -0.39749E+02   -0.57313E-01  1072   0.428E+00    0.785E+00
DAV:   2    -0.397487484430E+02    0.70217E-03   -0.10613E-02  1488   0.588E-01    0.437E+00
DAV:   3    -0.397483938243E+02    0.35462E-03   -0.47179E-03  1120   0.413E-01    0.383E-01
DAV:   4    -0.397483275663E+02    0.66258E-04   -0.53189E-04  1216   0.125E-01    0.362E-01
DAV:   5    -0.397483342219E+02   -0.66556E-05   -0.30353E-05  1360   0.344E-02    0.506E-02
DAV:   6    -0.397483377114E+02   -0.34894E-05   -0.40301E-06  1312   0.124E-02    0.381E-02
DAV:   7    -0.397483393218E+02   -0.16104E-05   -0.98211E-07  1120   0.599E-03    0.141E-03
DAV:   8    -0.397483389299E+02    0.39185E-06   -0.40353E-08   736   0.108E-03
   1 F= -.39748339E+02 E0= -.39748339E+02  d E =-.380541E-18

RbCl, as DFT relaxed it:
Fm-3m; a 6.552, b 6.552, c 6.552, α 90.0, β 90.0, γ 90.0
Rb 4a 0.000 0.000 0.000
Cl 4b 0.500 0.000 0.000
Rb has 6 Cl at 3.28 Å.

The relaxation of RbCl on the coarser k-mesh, printed by the script:
step  energy/eV  volume/Å³  force/(eV/Å)  pressure/GPa  cycles
   1  -26.12705     72.168             0        -0.403       9
   2  -26.12949     70.735             0        -0.062      10
   3  -26.12961     70.319             0          0.05      10

VASP's OSZICAR for RbCl, on the final 6×6×6 k-mesh:
       N       E                     dE             d eps       ncg     rms          rms(c)
DAV:   1    -0.261280716690E+02   -0.26128E+02   -0.32060E-01  1152   0.244E+00    0.581E+00
DAV:   2    -0.261291326029E+02   -0.10609E-02   -0.26390E-02  1440   0.510E-01    0.317E+00
DAV:   3    -0.261299378267E+02   -0.80522E-03   -0.10136E-02  1584   0.292E-01    0.408E+00
DAV:   4    -0.261294388490E+02    0.49898E-03   -0.29868E-03  1504   0.138E-01    0.589E-01
DAV:   5    -0.261296405058E+02   -0.20166E-03   -0.16413E-04  1216   0.740E-02    0.112E+00
DAV:   6    -0.261296121703E+02    0.28335E-04   -0.16955E-04  1552   0.333E-02    0.165E-02
DAV:   7    -0.261296133805E+02   -0.12101E-05   -0.67900E-07  1232   0.348E-03    0.880E-03
DAV:   8    -0.261296144381E+02   -0.10576E-05   -0.89370E-07  1360   0.332E-03    0.315E-02
DAV:   9    -0.261296141732E+02    0.26490E-06   -0.23699E-07  1504   0.164E-03
   1 F= -.26129614E+02 E0= -.26129614E+02  d E =-.253579E-28

CaCl2, as DFT relaxed it:
Pbcn; a 6.221, b 7.617, c 6.878, α 90.0, β 90.0, γ 90.0
Ca 4c 0.000 0.848 0.250
Cl 8d 0.240 0.108 0.422
Ca has 6 Cl at 2.71–2.75 Å.

The relaxation of CaCl2 on the coarser k-mesh, printed by the script:
step   energy/eV  volume/Å³  force/(eV/Å)  pressure/GPa  cycles
   1  -126.07011    333.723         0.023         -0.78       9
   2  -126.08742    327.093        0.0262        -0.156      11
   3  -126.09075    325.899        0.0064         0.107      11

VASP's OSZICAR for CaCl2, on the final 4×4×3 k-mesh:
       N       E                     dE             d eps       ncg     rms          rms(c)
DAV:   1    -0.126215927187E+03   -0.12622E+03   -0.37876E+00  3696   0.119E+01    0.369E+00
DAV:   2    -0.126117566668E+03    0.98361E-01   -0.27351E-01  4048   0.436E+00    0.121E+00
DAV:   3    -0.126094638239E+03    0.22928E-01   -0.82732E-02  3688   0.127E+00    0.109E+00
DAV:   4    -0.126093709039E+03    0.92920E-03   -0.83201E-03  4376   0.559E-01    0.340E-01
DAV:   5    -0.126093454907E+03    0.25413E-03   -0.29471E-03  4080   0.248E-01    0.457E-02
DAV:   6    -0.126093467949E+03   -0.13042E-04   -0.20073E-04  3936   0.117E-01    0.506E-02
DAV:   7    -0.126093472819E+03   -0.48691E-05   -0.91753E-06  2456   0.213E-02    0.175E-02
DAV:   8    -0.126093471398E+03    0.14207E-05   -0.20271E-06  2304   0.185E-02
   1 F= -.12609347E+03 E0= -.12609347E+03  d E =-.282116E-16

The lowest states of the two searches for Rb2SrCdCl6, in the potential:
group  atoms  Å³/atom  meV/atom
P21/m     40    28.41       0.0
P21/m     40    28.41       0.0
P21/m     20    28.26       0.4
P21/m     20    28.27       0.4
Pmn21     40    28.40       2.4
P21/c     20    29.53       4.0
P21/c     20    29.54       4.0
Pm        40    28.46       4.9
Pm        40    28.46       4.9
P21/c     20    28.50       5.1
Pm        40    28.43       6.0
Pm        40    28.43       6.0

The lowest of them:
P21/m; a 15.838, b 4.216, c 17.054, α 90.0, β 93.7, γ 90.0
Rb 2e 0.327 0.250 0.203
Rb 2e 0.786 0.750 0.055
Rb 2e 0.335 0.250 0.696
Rb 2e 0.803 0.750 0.549
Sr 2e 0.950 0.250 0.872
Sr 2e 0.950 0.250 0.336
Cd 2e 0.455 0.750 0.907
Cd 2e 0.448 0.750 0.411
Cl 2e 0.221 0.750 0.092
Cl 2e 0.945 0.250 0.058
Cl 2e 0.490 0.750 0.169
Cl 2e 0.688 0.250 0.161
Cl 2e 0.591 0.750 0.995
Cl 2e 0.101 0.250 0.772
Cl 2e 0.210 0.750 0.598
Cl 2e 0.963 0.250 0.580
Cl 2e 0.498 0.750 0.666
Cl 2e 0.697 0.250 0.652
Cl 2e 0.593 0.750 0.491
Cl 2e 0.099 0.250 0.239
Rb has 8 or 9 Cl at 3.19–3.84 Å; Sr has 6 or 7 Cl at 2.82–3.17 Å; Cd has 6 Cl at 2.48–2.81 Å.

The lowest states of the two searches for Rb2CaCdCl6, in the potential:
group  atoms  Å³/atom  meV/atom
P21/m     20    27.22       0.0
P21/m     20    27.23       0.0
Pmc21     20    27.16       1.8
Pmc21     20    27.16       1.8
Pmn21     20    27.15       2.0
Pmn21     20    27.15       2.0
P21/c     20    28.03       2.2
P21/c     20    28.03       2.2
P21/c     20    28.01       2.4
P21/c     20    28.01       2.4
P21/m     20    28.00       3.3
P21/m     20    28.00       3.3

The lowest of them:
P21/m; a 8.902, b 4.081, c 14.989, α 90.0, β 91.5, γ 90.0
Rb 2e 0.423 0.750 0.329
Rb 2e 0.923 0.750 0.182
Ca 2e 0.671 0.750 0.943
Cd 2e 0.169 0.750 0.554
Cl 2e 0.020 0.750 0.402
Cl 2e 0.671 0.750 0.505
Cl 2e 0.837 0.250 0.011
Cl 2e 0.205 0.250 0.215
Cl 2e 0.708 0.250 0.295
Cl 2e 0.525 0.750 0.104
Rb has 9 Cl at 3.27–3.78 Å; Ca has 6 Cl at 2.63–2.78 Å; Cd has 6 Cl at 2.49–2.73 Å.

The lowest states of the two searches for Rb2SrCaCl6, in the potential:
group  atoms  Å³/atom  meV/atom
P21/c     20    30.83       0.0
P21/c     20    30.84       0.0
P1        60    30.83       0.8
P21/m     40    30.78       0.9
P21/c     20    29.69       2.1
P21/c     20    29.69       2.1
P1        30    29.70       2.3
P1        30    29.70       2.3
Cm        20    29.69       2.5
Cm        20    29.70       2.5
P-1       30    29.70       2.6
P21/m     20    30.86       2.8

The lowest of them:
P21/c; a 7.423, b 7.768, c 12.998, α 90.0, β 124.6, γ 90.0
Rb 4e 0.729 0.934 0.250
Sr 2a 0.000 0.500 0.500
Ca 2d 0.500 0.000 0.500
Cl 4e 0.641 0.708 0.450
Cl 4e 0.747 0.196 0.452
Cl 4e 0.839 0.973 0.743
Rb has 8 Cl at 3.24–3.75 Å; Sr has 6 Cl at 2.84–2.86 Å; Ca has 6 Cl at 2.71–2.73 Å.

The lowest states of the two searches for RbSrCaCl5, in the potential:
group  atoms  Å³/atom  meV/atom
P21/c     32    26.18       0.0
P21/c     32    26.71       2.6
P21/c     32    26.65       2.6
P1        32    26.24       5.3
P1        32    26.22       5.5
P1        32    26.22       5.5
P1        32    26.41       9.7
Pmc21     16    26.77      10.2
P1        64    26.15      12.1
Pc        64    26.19      12.4
P1        64    26.29      15.7
P1        64    26.80      16.0

The lowest of them:
P21/c; a 8.687, b 7.801, c 12.362, α 90.0, β 90.2, γ 90.0
Rb 4e 0.494 0.054 0.668
Sr 4e 0.000 0.466 0.176
Ca 4e 0.249 0.558 0.505
Cl 4e 0.774 0.322 0.709
Cl 4e 0.219 0.345 0.684
Cl 4e 0.469 0.329 0.423
Cl 4e 0.219 0.553 0.004
Cl 4e 0.965 0.837 0.093
Rb has 9 Cl at 3.21–3.72 Å; Sr has 8 Cl at 2.92–3.09 Å; Ca has 7 Cl at 2.75–3.04 Å.

The lowest states of the two searches for RbSrCdCl5, in the potential:
group  atoms  Å³/atom  meV/atom
Pbam      32    25.57       0.0
Pm        32    25.75       8.7
Pm        32    25.64       9.9
P1        32    26.03      11.2
Pnma      32    25.28      11.8
Pmc21     16    25.89      14.5
Pmc21     16    25.89      14.5
P1        32    26.40      18.7
P-1       32    28.54      19.0
P-1       16    28.54      19.3
P1        32    26.60      20.5
P-1       16    27.49      21.3

The lowest of them:
Pbam; a 8.256, b 11.880, c 8.341, α 90.0, β 90.0, γ 90.0
Rb 4h 0.439 0.829 0.500
Sr 4g 0.942 0.677 0.000
Cd 4e 0.500 0.500 0.253
Cl 4g 0.169 0.083 0.000
Cl 4h 0.824 0.933 0.500
Cl 8i 0.347 0.308 0.774
Cl 4f 0.000 0.500 0.221
Rb has 9 Cl at 3.12–3.56 Å; Sr has 8 Cl at 2.84–3.40 Å; Cd has 6 Cl at 2.62–2.71 Å.

The lowest states of the two searches for Rb3CaCdCl7, in the potential:
group  atoms  Å³/atom  meV/atom
P-1       48    29.97       0.0
P-1       48    29.97       0.0
P1        48    30.06       0.2
P-1       48    29.95       0.3
P-1       48    29.97       0.3
Cc        24    30.09       0.6
P1        24    30.09       0.6
P1        48    30.00       0.7
P1        48    30.00       0.9
P1        48    30.02       1.0
P1        48    30.02       1.1
P1        48    30.03       1.1

The lowest of them:
P-1; a 10.396, b 10.575, c 13.608, α 78.7, β 78.9, γ 89.4
Rb 2i 0.588 0.339 0.638
Rb 2i 0.501 0.732 0.999
Rb 2i 0.590 0.851 0.635
Rb 2i 0.094 0.363 0.638
Rb 2i 0.001 0.736 0.998
Rb 2i 0.092 0.812 0.634
Ca 2i 0.702 0.951 0.198
Ca 2i 0.200 0.951 0.199
Cd 2i 0.700 0.451 0.199
Cd 2i 0.200 0.450 0.201
Cl 2i 0.400 0.114 0.604
Cl 2i 0.705 0.700 0.181
Cl 2i 0.463 0.965 0.148
Cl 2i 0.729 0.493 0.000
Cl 2i 0.331 0.584 0.608
Cl 2i 0.703 0.206 0.197
Cl 2i 0.448 0.446 0.208
Cl 2i 0.180 0.994 0.001
Cl 2i 0.794 0.099 0.602
Cl 2i 0.201 0.696 0.195
Cl 2i 0.938 0.940 0.252
Cl 2i 0.869 0.601 0.605
Cl 2i 0.202 0.209 0.187
Cl 2i 0.956 0.458 0.174
Rb has 7 to 10 Cl at 3.16–3.85 Å; Ca has 6 Cl at 2.66–2.70 Å; Cd has 6 Cl at 2.54–2.63 Å.

The lowest states of the two searches for Rb8CaCdCl12, in the potential:
group  atoms  Å³/atom  meV/atom
R32       44    31.03       0.0
P21/c     44    31.03       0.0
R-3       22    31.03       0.0
R-3       22    31.03       0.0
C2        44    31.03       0.1
C2        44    31.03       0.1
P2/c      44    31.03       0.1
P2/c      44    31.03       0.1
P1        44    31.20      22.5
P1        44    31.17      23.2
P1        44    31.17      23.2
R3        44    31.25      24.1

The lowest of them:
R32; a 12.353, b 12.353, c 30.995, α 90.0, β 90.0, γ 120.0
Rb 6c 0.000 0.000 0.749
Rb 3b 0.667 0.333 0.833
Rb 18f 0.959 0.295 0.917
Rb 9d 0.000 0.626 0.000
Rb 3a 0.000 0.000 0.000
Rb 9e 0.667 0.963 0.833
Ca 6c 0.333 0.667 0.792
Cd 6c 0.667 0.333 0.958
Cl 18f 0.814 0.840 0.674
Cl 18f 0.030 0.838 0.926
Cl 18f 0.853 0.493 0.909
Cl 18f 0.141 0.504 0.843
Rb has 6 or 8 Cl at 3.17–3.50 Å; Ca has 6 Cl at 2.72 Å; Cd has 6 Cl at 2.64 Å.

The lowest states of the two searches for RbSrCl3, in the potential:
group  atoms  Å³/atom  meV/atom
Pnma      20    29.91       0.0
Pnma      20    29.91       0.0
Pnma      20    29.03       7.7
Pnma      20    29.04       7.7
Pnma      20    32.43      11.5
Pnma      20    32.43      11.5
Cmcm      10    31.13      11.8
Cmcm      10    31.13      11.8
Pmmn      10    30.58      13.6
Pmmn      10    30.58      13.6
C2/c      60    32.64      15.6
Ima2      30    32.65      16.4

The lowest of them:
Pnma; a 7.820, b 4.448, c 17.201, α 90.0, β 90.0, γ 90.0
Rb 4c 0.860 0.250 0.700
Sr 4c 0.735 0.250 0.457
Cl 4c 0.989 0.250 0.910
Cl 4c 0.132 0.250 0.451
Cl 4c 0.335 0.250 0.202
Rb has 8 Cl at 3.18–3.75 Å; Sr has 7 Cl at 2.84–3.10 Å.

The lowest states of the two searches for RbCaCl3, in the potential:
group  atoms  Å³/atom  meV/atom
Pnma      20    29.27       0.0
Pnma      20    29.27       0.0
Ima2      30    29.44       3.9
Cmcm      10    28.29       3.9
Cmcm      10    28.29       3.9
C2/c      30    29.43       3.9
P1        30    29.43       3.9
Cc        30    29.43       3.9
Cm        60    29.37       4.5
Cm        60    29.36       4.5
Cm        60    29.38       4.9
P-1       30    29.40       5.4

The lowest of them:
Pnma; a 7.570, b 10.540, c 7.336, α 90.0, β 90.0, γ 90.0
Rb 4c 0.443 0.750 0.516
Ca 4b 0.500 0.500 0.000
Cl 8d 0.205 0.959 0.798
Cl 4c 0.484 0.250 0.922
Rb has 8 Cl at 3.26–3.63 Å; Ca has 6 Cl at 2.70–2.72 Å.

The lowest states of the two searches for RbSr2Cl5, in the potential:
group    atoms  Å³/atom  meV/atom
P21/c       32    27.56       0.0
P1          32    27.54      11.9
P1          32    27.50      12.2
P1          32    27.51      12.2
Pmc21       32    27.47      14.3
Pmc21       32    27.47      14.3
P212121     32    27.34      15.6
P1          32    27.53      16.0
P1          32    27.59      16.5
Cc          32    27.62      18.0
P1          32    27.57      18.3
P1          32    27.57      18.3

The lowest of them:
P21/c; a 8.935, b 7.841, c 12.589, α 90.0, β 90.2, γ 90.0
Rb 4e 0.010 0.446 0.834
Sr 4e 0.748 0.434 0.506
Sr 4e 0.501 0.475 0.823
Cl 4e 0.965 0.674 0.418
Cl 4e 0.726 0.190 0.784
Cl 4e 0.712 0.833 0.185
Cl 4e 0.713 0.451 0.002
Cl 4e 0.538 0.661 0.400
Rb has 9 Cl at 3.19–3.79 Å; Sr has 7 or 8 Cl at 2.86–3.08 Å.

The lowest states of the two searches for Rb3Cd2Cl7, in the potential:
group  atoms  Å³/atom  meV/atom
C2/m      24    28.94       0.0
C2/m      24    28.94       0.0
Cmcm      24    28.93       0.3
Cmcm      24    28.93       0.3
Pm        24    27.59       2.2
Pmmn      24    27.81       2.5
P1        36    29.01       2.6
Pbam      24    29.14      14.5
Pbam      24    29.14      14.5
C2/m      24    27.82      16.3
Cm        12    27.86      16.4
Cm        12    27.86      16.4

The lowest of them:
C2/m; a 7.373, b 25.864, c 7.285, α 90.0, β 90.9, γ 90.0
Rb 8j 0.267 0.820 0.238
Rb 4i 0.244 0.000 0.254
Cd 8j 0.249 0.599 0.250
Cl 4g 0.000 0.903 0.000
Cl 4g 0.000 0.581 0.000
Cl 8j 0.713 0.803 0.226
Cl 4h 0.000 0.889 0.500
Cl 4i 0.796 0.000 0.283
Cl 4h 0.000 0.592 0.500
Rb has 7 or 11 Cl at 3.21–3.92 Å; Cd has 6 Cl at 2.54–2.62 Å.

The lowest states of the two searches for Rb2SrCl4, in the potential:
group  atoms  Å³/atom  meV/atom
Pbam      14    33.14       0.0
Pbam      14    33.15       0.0
P1        28    28.98       3.0
P1        28    28.97       3.0
P1        28    29.17       4.6
P1        28    29.17       4.6
Pc        28    29.45       4.8
P1        28    29.37       4.9
P1        28    29.19       5.1
P1        28    29.19       5.1
P1        28    29.54       6.0
P1        28    29.27       6.5

The lowest of them:
Pbam; a 7.992, b 12.878, c 4.507, α 90.0, β 90.0, γ 90.0
Rb 4g 0.425 0.681 0.000
Sr 2d 0.500 0.000 0.500
Cl 4h 0.641 0.798 0.500
Cl 4g 0.780 0.550 0.000
Rb has 7 Cl at 3.21–3.66 Å; Sr has 6 Cl at 2.83–2.93 Å.
